# Optical properties: KRbTa3AuO9, polymorph S91

The nominal charges in KRbTa3AuO9 are K +1, Rb +1, Ta +5, Au +1 and O -2.

Optical properties of KRbTa3AuO9 in polymorph S91
Structure: S91 (P1), 60 atoms
Method: independent electrons in r²SCAN+rVV10, shifted by 0.96 eV to HSE06's gap
Left out: excitons, local fields (not in the ±; a field response has them), transitions that need a phonon, spin–orbit coupling in the spectrum, bands over 23 eV up
Not converged: absorption just above the edge, and so its onset


VASP, diagonal of the static dielectric tensor before the shift (principal values and birefringence use the whole tensor)
     E(ev)        X           Y           Z
    0.000000    4.024067    4.200645    4.031353

VASP, HSE06's levels at the band edges (eV)
 k-point     5 :       0.3333    0.0000    0.5000
  band No.  band energies     occupation
    259       2.1195      2.00000
    260       2.1885      2.00000
    261       6.8989      0.00000
    262       6.9893      0.00000
 k-point     6 :       0.0000    0.0000    0.5000
  band No.  band energies     occupation
    259       2.0964      2.00000
    260       2.1746      2.00000
    261       6.8151      0.00000
    262       6.9614      0.00000

Direct transitions in r²SCAN+rVV10, with oscillator strengths f along x, y, z
lowest: 3.678 eV at (0, 0, 0.5), (Au d 47% and O p 45%) → (Ta d 83%), f = 0.0019, 0.0076, 0.0007
lowest with f ≥ 0.05: 3.933 eV at (0, 0, 0.5), (Au d 47%, O p 37% and Au s 11%) → (Ta d 83%), f = 0.0539, 0.0009, 0.0003

First and highest prominent peaks of the mean ε₂ below 15 eV
6.90 eV: 6.06, O p → Ta d 47% and Au d → Ta d 17%
10.96 eV: 3.06, O p → Ta d 32% and O p → O p 11%

Colour of daylight after 10 µm (CIELAB)
after the shift: L* 100, a* 0, b* 0
with no shift: L* 100, a* 0, b* 0

Values (± is the change between k-meshes, and at least the last digit)
Gap in r²SCAN+rVV10 (eV): 3.67
Gap in HSE06 (eV): 4.63 ± 0.02
Least direct gap after the shift (eV): 4.64 ± 0.02
Gap in HSE06 with r²SCAN's spin–orbit change (eV): 4.37 ± 0.02
Mean electronic permittivity after the shift: 3.76 ± 0.01
Most that the missing bands could add to it, by the sum rule: 0.58
Mean permittivity with no shift: 4.09
Mean index at 589 nm: 1.985 ± 0.002
Birefringence at 589 nm without local fields: 0.088 ± 0.001
Abbe number: 28 ± 1
Energy at which absorption first reaches 1 per µm (eV): 4.72 ± 0.02
Absorption 0.5 eV above the least direct gap (1/µm): 9.3 ± 0.1
Exciton's radius in the hydrogen model (Å): 0.7 (under the model's least radius, 8; binding: no value)



Wall time and hardware
Rough PBE steps, only to start the orbitals (for the spectrum), in VASP at 600 eV, 60 atoms of S91 (P1), 8 k-points, 316 bands: 559 s on 16 CPU cores (AMD EPYC)
r²SCAN+rVV10, self-consistent (for the spectrum), in VASP at 600 eV, 60 atoms of S91 (P1), 8 k-points, 316 bands: 1303 s on 16 CPU cores (AMD EPYC)
r²SCAN+rVV10, dielectric function at the held density (for the spectrum), in VASP at 600 eV, 60 atoms of S91 (P1), 4 k-points, 528 bands: 591 s on 16 CPU cores (AMD EPYC)
r²SCAN+rVV10, dielectric function at the held density (for the spectrum), in VASP at 600 eV, 60 atoms of S91 (P1), 10 k-points, 528 bands: 1662 s on 16 CPU cores (AMD EPYC)
r²SCAN+rVV10, dipoles at single k-points at the held density (for the spectrum), in VASP at 600 eV, 60 atoms of S91 (P1), 3 k-points, 336 bands: 733 s on 16 CPU cores (AMD EPYC)
Rough PBE steps, only to start the orbitals (for HSE06's gap; the 3 starts that it took to settle the electrons), in VASP at 500 eV, 60 atoms of S91 (P1), 4 k-points, 314 bands: 709 s on 16 CPU cores (AMD EPYC)
r²SCAN, self-consistent (for HSE06's gap; the 4 passes that it took to settle the electrons), in VASP at 500 eV, 60 atoms of S91 (P1), 4 k-points, 314 bands: 2532 s on 16 CPU cores (AMD EPYC)
r²SCAN, continued with the band edges' points (for HSE06's gap), in VASP at 500 eV, 60 atoms of S91 (P1), 6 k-points, 314 bands: 490 s on 16 CPU cores (AMD EPYC)
HSE06, self-consistent from converged r²SCAN orbitals (for HSE06's gap), in VASP at 500 eV, 60 atoms of S91 (P1), 6 k-points, 304 bands: 9591 s on 16 CPU cores (AMD EPYC)
Rough PBE steps, only to start the orbitals (for the error bar of HSE06's gap), in VASP at 500 eV, 60 atoms of S91 (P1), 1 k-point, 316 bands: 56 s on 16 CPU cores (AMD EPYC)
r²SCAN, self-consistent (for the error bar of HSE06's gap), in VASP at 500 eV, 60 atoms of S91 (P1), 1 k-point, 316 bands: 92 s on 16 CPU cores (AMD EPYC)
r²SCAN, continued with the band edges' points (for the error bar of HSE06's gap), in VASP at 500 eV, 60 atoms of S91 (P1), 3 k-points, 316 bands: 219 s on 16 CPU cores (AMD EPYC)
HSE06, self-consistent from converged r²SCAN orbitals (for the error bar of HSE06's gap), in VASP at 500 eV, 60 atoms of S91 (P1), 3 k-points, 304 bands: 1254 s on 16 CPU cores (AMD EPYC)
Rough PBE steps, only to start the orbitals (for the spin–orbit change), in VASP at 500 eV, 60 atoms of S91 (P1), 4 k-points, 314 bands: 176 s on 16 CPU cores (AMD EPYC)
r²SCAN, self-consistent (for the spin–orbit change), in VASP at 500 eV, 60 atoms of S91 (P1), 4 k-points, 314 bands: 328 s on 16 CPU cores (AMD EPYC)
r²SCAN, continued with the band edges' points (for the spin–orbit change), in VASP at 500 eV, 60 atoms of S91 (P1), 6 k-points, 314 bands: 510 s on 16 CPU cores (AMD EPYC)
Rough PBE steps, only to start the orbitals of spinors (for the spin–orbit change), in VASP at 500 eV, 60 atoms of S91 (P1), 4 k-points, 628 bands: 1470 s on 16 CPU cores (AMD EPYC)
r²SCAN with spin–orbit coupling, self-consistent (for the spin–orbit change), in VASP at 500 eV, 60 atoms of S91 (P1), 4 k-points, 628 bands: 2704 s on 16 CPU cores (AMD EPYC)
r²SCAN with spin–orbit coupling, continued with the band edges' points (for the spin–orbit change), in VASP at 500 eV, 60 atoms of S91 (P1), 6 k-points, 628 bands: 2551 s on 16 CPU cores (AMD EPYC)

Further known sources of error: the limited number of empty bands.
